# A search under pressure: CrGaS3O12

DFT here is VASP in r²SCAN+rVV10.

S124 at 10 GPa, as DFT relaxed it:
P-1; a 7.239, b 7.306, c 7.654, α 69.7, β 70.1, γ 62.5
Cr 2i 0.175 0.174 0.174
Ga 1h 0.500 0.500 0.500
Ga 1a 0.000 0.000 0.000
S 2i 0.556 0.279 0.911
S 2i 0.107 0.390 0.740
S 2i 0.765 0.058 0.415
O 2i 0.063 0.591 0.325
O 2i 0.635 0.679 0.935
O 2i 0.591 0.097 0.844
O 2i 0.263 0.761 0.016
O 2i 0.854 0.805 0.084
O 2i 0.825 0.863 0.565
O 2i 0.399 0.914 0.663
O 2i 0.069 0.565 0.819
O 2i 0.738 0.235 0.484
O 2i 0.027 0.970 0.746
O 2i 0.312 0.346 0.603
O 2i 0.478 0.531 0.244
Cr has 6 O at 1.91–2.00 Å; Ga has 6 O at 1.91–1.96 Å; S has 4 O at 1.41–1.57 Å.

VASP's OSZICAR for S124 at 10 GPa, and the stress from its OUTCAR, to which the script adds a correction for the finite basis (the Pulay stress):
       N       E                     dE             d eps       ncg     rms          rms(c)
DAV:   1     0.531583776514E+04    0.53158E+04   -0.11381E+05 23448   0.210E+03
DAV:   2     0.613938730052E+03   -0.47019E+04   -0.44474E+04 27908   0.107E+03
DAV:   3    -0.315452403501E+03   -0.92939E+03   -0.86938E+03 39896   0.463E+02
DAV:   4    -0.403829412996E+03   -0.88377E+02   -0.86579E+02 44232   0.182E+02
DAV:   5    -0.408098040565E+03   -0.42686E+01   -0.40769E+01 42512   0.329E+01
DAV:   6    -0.408544449369E+03   -0.44641E+00   -0.43036E+00 44312   0.104E+01    0.450E+01
DAV:   7    -0.302213386582E+03    0.10633E+03   -0.53928E+01 40600   0.603E+01    0.274E+01
DAV:   8    -0.295095693664E+03    0.71177E+01   -0.28536E+01 43960   0.358E+01    0.167E+01
DAV:   9    -0.295144829297E+03   -0.49136E-01   -0.40817E+00 41768   0.110E+01    0.114E+01
DAV:  10    -0.295529589951E+03   -0.38476E+00   -0.15185E+00 41728   0.132E+01    0.339E+00
DAV:  11    -0.295555511528E+03   -0.25922E-01   -0.17869E-01 41096   0.415E+00    0.137E+00
DAV:  12    -0.295546527874E+03    0.89837E-02   -0.89279E-02 43640   0.256E+00    0.893E-01
DAV:  13    -0.295548194523E+03   -0.16666E-02   -0.10707E-02 41688   0.746E-01    0.682E-01
DAV:  14    -0.295547977823E+03    0.21670E-03   -0.49084E-03 42456   0.654E-01    0.456E-01
DAV:  15    -0.295547598990E+03    0.37883E-03   -0.17083E-03 43936   0.297E-01    0.148E-01
DAV:  16    -0.295547462198E+03    0.13679E-03   -0.57541E-04 40472   0.166E-01    0.114E-01
DAV:  17    -0.295547193026E+03    0.26917E-03   -0.29353E-04 39080   0.114E-01    0.515E-02
DAV:  18    -0.295547364648E+03   -0.17162E-03   -0.10322E-04 36056   0.722E-02    0.771E-02
DAV:  19    -0.295547451890E+03   -0.87242E-04   -0.87841E-06 19984   0.276E-02    0.133E-01
DAV:  20    -0.295547328648E+03    0.12324E-03   -0.53108E-06 19208   0.349E-02    0.564E-02
DAV:  21    -0.295547260891E+03    0.67757E-04   -0.45918E-06 18912   0.252E-02    0.162E-02
DAV:  22    -0.295547237124E+03    0.23767E-04   -0.31771E-06 18768   0.279E-02    0.419E-03
DAV:  23    -0.295547229757E+03    0.73668E-05   -0.22702E-06 18184   0.213E-02
   1 F= -.29554723E+03 E0= -.29554723E+03  d E =-.816242E-27  mag=     6.0000
  in kB      92.70449    93.49155    93.84278    -0.21347    -0.38587    -0.81587
  external pressure =       93.35 kB  Pullay stress =        0.00 kB

S183 at 10 GPa, as DFT relaxed it:
C2/m; a 7.504, b 15.289, c 5.748, α 90.0, β 90.7, γ 90.0
Cr 2a 0.000 0.000 0.000
Cr 2c 0.000 0.000 0.500
Ga 4h 0.000 0.667 0.500
S 4i 0.635 0.000 0.746
S 8j 0.646 0.671 0.761
O 8j 0.520 0.743 0.740
O 8j 0.747 0.666 0.544
O 8j 0.522 0.922 0.743
O 4i 0.748 0.000 0.537
O 8j 0.242 0.834 0.972
O 4i 0.256 0.000 0.041
O 8j 0.024 0.914 0.749
Cr has 6 O at 1.91–1.96 Å; Ga has 6 O at 1.91–1.96 Å; S has 4 O at 1.41–1.58 Å.

VASP's OSZICAR for S183 at 10 GPa, and the stress from its OUTCAR, to which the script adds a correction for the finite basis (the Pulay stress):
       N       E                     dE             d eps       ncg     rms          rms(c)
DAV:   1     0.529022420201E+04    0.52902E+04   -0.11377E+05 16288   0.211E+03
DAV:   2     0.614650824117E+03   -0.46756E+04   -0.44207E+04 19288   0.106E+03
DAV:   3    -0.315576706960E+03   -0.93023E+03   -0.87066E+03 27660   0.462E+02
DAV:   4    -0.403853758041E+03   -0.88277E+02   -0.86418E+02 30720   0.183E+02
DAV:   5    -0.407849157486E+03   -0.39954E+01   -0.38343E+01 29200   0.322E+01
DAV:   6    -0.408226564306E+03   -0.37741E+00   -0.36177E+00 30712   0.968E+00    0.453E+01
DAV:   7    -0.301802541661E+03    0.10642E+03   -0.69927E+01 27896   0.608E+01    0.275E+01
DAV:   8    -0.295045304447E+03    0.67572E+01   -0.26456E+01 30464   0.337E+01    0.171E+01
DAV:   9    -0.294983998128E+03    0.61306E-01   -0.42527E+00 29616   0.111E+01    0.115E+01
DAV:  10    -0.295356248542E+03   -0.37225E+00   -0.13873E+00 28832   0.123E+01    0.359E+00
DAV:  11    -0.295393294947E+03   -0.37046E-01   -0.18120E-01 28936   0.386E+00    0.131E+00
DAV:  12    -0.295383223980E+03    0.10071E-01   -0.77874E-02 29856   0.237E+00    0.861E-01
DAV:  13    -0.295385063907E+03   -0.18399E-02   -0.12404E-02 29064   0.866E-01    0.602E-01
DAV:  14    -0.295384524537E+03    0.53937E-03   -0.60228E-03 29824   0.841E-01    0.384E-01
DAV:  15    -0.295384181067E+03    0.34347E-03   -0.19023E-03 30496   0.383E-01    0.149E-01
DAV:  16    -0.295384108464E+03    0.72604E-04   -0.67596E-04 28280   0.166E-01    0.128E-01
DAV:  17    -0.295383883825E+03    0.22464E-03   -0.26797E-04 27448   0.771E-02    0.757E-02
DAV:  18    -0.295383862407E+03    0.21418E-04   -0.18448E-04 26072   0.957E-02    0.406E-02
DAV:  19    -0.295383834241E+03    0.28166E-04   -0.38011E-05 18244   0.455E-02    0.250E-02
DAV:  20    -0.295383782012E+03    0.52229E-04   -0.94962E-06 14040   0.358E-02    0.118E-02
DAV:  21    -0.295383846646E+03   -0.64634E-04   -0.49451E-06 13792   0.304E-02    0.343E-02
DAV:  22    -0.295383836828E+03    0.98180E-05   -0.32964E-06 13312   0.254E-02
   1 F= -.29538384E+03 E0= -.29538384E+03  d E =-.337078E-12  mag=     6.0000
  in kB      93.14218    93.98605    92.50513     0.00000    -0.00000     0.03335
  external pressure =       93.21 kB  Pullay stress =        0.00 kB

S1 at 10 GPa, as DFT relaxed it:
R-3; a 7.708, b 7.708, c 21.369, α 90.0, β 90.0, γ 120.0
Cr 6c 0.333 0.667 0.320
Ga 6c 0.000 0.000 0.141
S 18f 0.295 0.295 0.251
O 18f 0.459 0.121 0.144
O 18f 0.443 0.902 0.066
O 18f 0.889 0.487 0.248
O 18f 0.895 0.762 0.297
Cr has 6 O at 1.92 Å; Ga has 6 O at 1.92–1.93 Å; S has 4 O at 1.46–1.47 Å.

VASP's OSZICAR for S1 at 10 GPa, and the stress from its OUTCAR, to which the script adds a correction for the finite basis (the Pulay stress):
       N       E                     dE             d eps       ncg     rms          rms(c)
DAV:   1     0.517983379996E+04    0.51798E+04   -0.11469E+05 13736   0.204E+03
DAV:   2     0.597215047519E+03   -0.45826E+04   -0.43376E+04 16472   0.103E+03
DAV:   3    -0.319277062803E+03   -0.91649E+03   -0.86014E+03 23384   0.454E+02
DAV:   4    -0.405483945420E+03   -0.86207E+02   -0.84738E+02 25776   0.179E+02
DAV:   5    -0.409282361879E+03   -0.37984E+01   -0.36541E+01 24248   0.320E+01
DAV:   6    -0.409663208542E+03   -0.38085E+00   -0.36463E+00 25832   0.100E+01    0.446E+01
DAV:   7    -0.303851375055E+03    0.10581E+03   -0.40545E+01 23408   0.607E+01    0.279E+01
DAV:   8    -0.296198683835E+03    0.76527E+01   -0.34695E+01 25656   0.392E+01    0.166E+01
DAV:   9    -0.296550905874E+03   -0.35222E+00   -0.37140E+00 24240   0.110E+01    0.118E+01
DAV:  10    -0.297008949080E+03   -0.45804E+00   -0.14993E+00 24992   0.123E+01    0.337E+00
DAV:  11    -0.297029135483E+03   -0.20186E-01   -0.17093E-01 23968   0.390E+00    0.134E+00
DAV:  12    -0.297021585215E+03    0.75503E-02   -0.76662E-02 25160   0.210E+00    0.868E-01
DAV:  13    -0.297024015565E+03   -0.24304E-02   -0.82273E-03 24632   0.602E-01    0.676E-01
DAV:  14    -0.297023936325E+03    0.79240E-04   -0.68334E-03 24816   0.755E-01    0.342E-01
DAV:  15    -0.297023935490E+03    0.83539E-06   -0.12547E-03 24928   0.265E-01    0.196E-01
DAV:  16    -0.297023796314E+03    0.13918E-03   -0.47575E-04 24584   0.121E-01    0.149E-01
DAV:  17    -0.297023725975E+03    0.70339E-04   -0.13151E-04 19712   0.575E-02    0.126E-01
DAV:  18    -0.297023424371E+03    0.30160E-03   -0.18067E-04 22776   0.760E-02    0.418E-02
DAV:  19    -0.297023586220E+03   -0.16185E-03   -0.50908E-05 16168   0.546E-02    0.821E-02
DAV:  20    -0.297023566904E+03    0.19316E-04   -0.65048E-06 11552   0.329E-02    0.694E-02
DAV:  21    -0.297023528049E+03    0.38854E-04   -0.38267E-06 11496   0.264E-02    0.431E-02
DAV:  22    -0.297023498805E+03    0.29245E-04   -0.32164E-06 11536   0.237E-02    0.246E-02
DAV:  23    -0.297023483890E+03    0.14915E-04   -0.25423E-06 11472   0.215E-02    0.153E-02
DAV:  24    -0.297023472996E+03    0.10893E-04   -0.21000E-06 11328   0.193E-02    0.839E-03
DAV:  25    -0.297023464228E+03    0.87685E-05   -0.18293E-06 11200   0.175E-02
   1 F= -.29702346E+03 E0= -.29702346E+03  d E =-.232988E-16  mag=     6.0000
  in kB      95.15395    95.15395    95.23959     0.00205    -0.00000     0.00000
  external pressure =       95.18 kB  Pullay stress =        0.00 kB

